# Phonons of GeBi2SbF15 in DFT: Ge2Bi3Sb3F32

Calculated with VASP (r²SCAN+rVV10) and phonopy.

## The displacements

| Run | Atom | Displacement (Å) | Energy above the undisplaced cell (meV) | Restoring force over displacement (eV/Å²) | Electronic steps |
| --- | --- | --- | --- | --- | --- |
| 1 | F 1 | 0.0092 −0.0178 0.0000 | 1.90 | 8.809 | 16 |
| 2 | F 1 | 0.0138 0.0145 −0.0000 | 0.99 | 4.889 | 18 |
| 3 | F 1 | 0.0003 0.0014 0.0199 | 1.89 | 9.056 | 18 |
| 4 | F 3 | 0.0092 −0.0178 0.0000 | 1.38 | 6.855 | 20 |
| 5 | F 3 | 0.0138 0.0145 −0.0000 | 2.11 | 10.723 | 16 |
| 6 | F 3 | 0.0003 0.0014 0.0199 | 1.36 | 7.471 | 21 |
| 7 | F 7 | 0.0092 −0.0178 0.0000 | 3.37 | 17.150 | 18 |
| 8 | F 7 | 0.0138 0.0145 −0.0000 | 2.68 | 13.573 | 22 |
| 9 | F 7 | 0.0003 0.0014 0.0199 | 0.86 | 4.033 | 18 |
| 10 | F 9 | 0.0092 −0.0178 0.0000 | 1.09 | 4.897 | 18 |
| 11 | F 9 | 0.0138 0.0145 −0.0000 | 0.73 | 4.260 | 16 |
| 12 | F 9 | 0.0003 0.0014 0.0199 | 4.00 | 19.540 | 16 |
| 13 | F 11 | 0.0092 −0.0178 0.0000 | 1.03 | 4.668 | 20 |
| 14 | F 11 | 0.0138 0.0145 −0.0000 | 1.42 | 6.734 | 18 |
| 15 | F 11 | 0.0003 0.0014 0.0199 | 2.57 | 12.160 | 19 |
| 16 | F 15 | 0.0092 −0.0178 0.0000 | 1.06 | 5.959 | 19 |
| 17 | F 15 | 0.0138 0.0145 −0.0000 | 1.25 | 5.611 | 15 |
| 18 | F 15 | 0.0003 0.0014 0.0199 | 1.53 | 6.818 | 26 |
| 19 | F 17 | 0.0092 −0.0178 0.0000 | 4.11 | 20.268 | 16 |
| 20 | F 17 | 0.0138 0.0145 −0.0000 | 2.91 | 14.061 | 17 |
| 21 | F 17 | 0.0003 0.0014 0.0199 | 0.57 | 2.858 | 14 |
| 22 | F 25 | 0.0092 −0.0178 0.0000 | 1.18 | 5.857 | 19 |
| 23 | F 25 | 0.0138 0.0145 −0.0000 | 2.46 | 12.051 | 22 |
| 24 | F 25 | 0.0003 0.0014 0.0199 | 1.73 | 7.803 | 17 |
| 25 | F 33 | 0.0092 −0.0178 0.0000 | 1.41 | 6.363 | 24 |
| 26 | F 33 | 0.0138 0.0145 −0.0000 | 1.78 | 8.616 | 17 |
| 27 | F 33 | 0.0003 0.0014 0.0199 | 1.55 | 7.549 | 26 |
| 28 | F 37 | 0.0092 −0.0178 0.0000 | 2.28 | 12.325 | 27 |
| 29 | F 37 | 0.0138 0.0145 −0.0000 | 2.89 | 13.196 | 40 |
| 30 | F 37 | 0.0003 0.0014 0.0199 | 1.05 | 4.996 | 20 |
| 31 | F 39 | 0.0092 −0.0178 0.0000 | 1.17 | 6.023 | 17 |
| 32 | F 39 | 0.0138 0.0145 −0.0000 | 1.00 | 4.582 | 19 |
| 33 | F 39 | 0.0003 0.0014 0.0199 | 2.92 | 15.187 | 16 |
| 34 | F 41 | 0.0092 −0.0178 0.0000 | 0.95 | 4.607 | 16 |
| 35 | F 41 | 0.0138 0.0145 −0.0000 | 1.20 | 5.028 | 23 |
| 36 | F 41 | 0.0003 0.0014 0.0199 | 3.45 | 17.226 | 20 |
| 37 | F 45 | 0.0092 −0.0178 0.0000 | 1.53 | 8.329 | 21 |
| 38 | F 45 | 0.0138 0.0145 −0.0000 | 0.84 | 4.309 | 18 |
| 39 | F 45 | 0.0003 0.0014 0.0199 | 1.70 | 8.051 | 29 |
| 40 | F 47 | 0.0092 −0.0178 0.0000 | 3.66 | 18.070 | 23 |
| 41 | F 47 | 0.0138 0.0145 −0.0000 | 2.67 | 13.166 | 16 |
| 42 | F 47 | 0.0003 0.0014 0.0199 | 0.84 | 3.459 | 23 |
| 43 | F 55 | 0.0092 −0.0178 0.0000 | 1.29 | 6.710 | 40 |
| 44 | F 55 | 0.0138 0.0145 −0.0000 | 1.95 | 8.225 | 24 |
| 45 | F 55 | 0.0003 0.0014 0.0199 | 1.71 | 7.994 | 17 |
| 46 | Ge 61 | 0.0092 −0.0178 0.0000 | 8.21 | 37.203 | 23 |
| 47 | Ge 61 | 0.0138 0.0145 −0.0000 | 7.39 | 39.008 | 31 |
| 48 | Ge 61 | 0.0003 0.0014 0.0199 | 7.25 | 36.079 | 29 |
| 49 | Sb 65 | 0.0092 −0.0178 0.0000 | 9.61 | 49.816 | 24 |
| 50 | Sb 65 | 0.0138 0.0145 −0.0000 | 9.46 | 48.452 | 22 |
| 51 | Sb 65 | 0.0003 0.0014 0.0199 | 10.13 | 50.167 | 18 |
| 52 | Bi 69 | 0.0092 −0.0178 0.0000 | 3.35 | 16.856 | 21 |
| 53 | Bi 69 | 0.0138 0.0145 −0.0000 | 2.41 | 10.803 | 17 |
| 54 | Bi 69 | 0.0003 0.0014 0.0199 | 2.76 | 13.694 | 19 |
| 55 | Bi 73 | 0.0092 −0.0178 0.0000 | 2.83 | 14.332 | 20 |
| 56 | Bi 73 | 0.0138 0.0145 −0.0000 | 2.12 | 10.434 | 17 |
| 57 | Bi 73 | 0.0003 0.0014 0.0199 | 2.69 | 13.431 | 25 |
| 58 | F 1 | −0.0092 0.0178 −0.0000 | 1.74 | 9.150 | 17 |
| 59 | F 1 | −0.0138 −0.0145 0.0000 | 0.93 | 5.043 | 22 |
| 60 | F 1 | −0.0003 −0.0014 −0.0199 | 1.74 | 8.936 | 18 |
| 61 | F 3 | −0.0092 0.0178 −0.0000 | 1.46 | 6.907 | 20 |
| 62 | F 3 | −0.0138 −0.0145 0.0000 | 2.36 | 11.272 | 38 |
| 63 | F 3 | −0.0003 −0.0014 −0.0199 | 1.70 | 7.570 | 23 |
| 64 | F 7 | −0.0092 0.0178 −0.0000 | 3.80 | 18.817 | 17 |
| 65 | F 7 | −0.0138 −0.0145 0.0000 | 2.65 | 12.875 | 17 |
| 66 | F 7 | −0.0003 −0.0014 −0.0199 | 0.78 | 4.072 | 20 |
| 67 | F 9 | −0.0092 0.0178 −0.0000 | 0.94 | 4.870 | 22 |
| 68 | F 9 | −0.0138 −0.0145 0.0000 | 1.10 | 4.184 | 16 |
| 69 | F 9 | −0.0003 −0.0014 −0.0199 | 3.59 | 17.930 | 19 |
| 70 | F 11 | −0.0092 0.0178 −0.0000 | 0.89 | 4.567 | 17 |
| 71 | F 11 | −0.0138 −0.0145 0.0000 | 1.34 | 6.792 | 18 |
| 72 | F 11 | −0.0003 −0.0014 −0.0199 | 2.49 | 13.040 | 18 |
| 73 | F 15 | −0.0092 0.0178 −0.0000 | 1.43 | 6.334 | 26 |
| 74 | F 15 | −0.0138 −0.0145 0.0000 | 1.06 | 5.620 | 18 |
| 75 | F 15 | −0.0003 −0.0014 −0.0199 | 1.26 | 6.683 | 16 |
| 76 | F 17 | −0.0092 0.0178 −0.0000 | 3.83 | 18.790 | 16 |
| 77 | F 17 | −0.0138 −0.0145 0.0000 | 2.97 | 15.023 | 18 |
| 78 | F 17 | −0.0003 −0.0014 −0.0199 | 0.74 | 2.890 | 20 |
| 79 | F 25 | −0.0092 0.0178 −0.0000 | 1.08 | 5.978 | 35 |
| 80 | F 25 | −0.0138 −0.0145 0.0000 | 2.34 | 11.606 | 16 |
| 81 | F 25 | −0.0003 −0.0014 −0.0199 | 1.41 | 7.583 | 17 |
| 82 | F 33 | −0.0092 0.0178 −0.0000 | 1.11 | 6.640 | 17 |
| 83 | F 33 | −0.0138 −0.0145 0.0000 | 1.82 | 9.039 | 19 |
| 84 | F 33 | −0.0003 −0.0014 −0.0199 | 1.63 | 7.789 | 15 |
| 85 | F 37 | −0.0092 0.0178 −0.0000 | 2.94 | 13.592 | 19 |
| 86 | F 37 | −0.0138 −0.0145 0.0000 | 2.29 | 12.572 | 27 |
| 87 | F 37 | −0.0003 −0.0014 −0.0199 | 0.99 | 4.836 | 27 |
| 88 | F 39 | −0.0092 0.0178 −0.0000 | 1.29 | 6.133 | 17 |
| 89 | F 39 | −0.0138 −0.0145 0.0000 | 0.91 | 4.747 | 27 |
| 90 | F 39 | −0.0003 −0.0014 −0.0199 | 2.94 | 13.761 | 21 |
| 91 | F 41 | −0.0092 0.0178 −0.0000 | 0.95 | 4.770 | 24 |
| 92 | F 41 | −0.0138 −0.0145 0.0000 | 0.94 | 5.244 | 20 |
| 93 | F 41 | −0.0003 −0.0014 −0.0199 | 3.80 | 18.986 | 20 |
| 94 | F 45 | −0.0092 0.0178 −0.0000 | 1.78 | 8.750 | 21 |
| 95 | F 45 | −0.0138 −0.0145 0.0000 | 0.95 | 4.338 | 21 |
| 96 | F 45 | −0.0003 −0.0014 −0.0199 | 1.51 | 7.816 | 16 |
| 97 | F 47 | −0.0092 0.0178 −0.0000 | 3.29 | 16.303 | 18 |
| 98 | F 47 | −0.0138 −0.0145 0.0000 | 2.94 | 14.526 | 18 |
| 99 | F 47 | −0.0003 −0.0014 −0.0199 | 0.55 | 3.494 | 18 |
| 100 | F 55 | −0.0092 0.0178 −0.0000 | 1.40 | 6.532 | 40 |
| 101 | F 55 | −0.0138 −0.0145 0.0000 | 1.74 | 7.707 | 15 |
| 102 | F 55 | −0.0003 −0.0014 −0.0199 | 1.52 | 7.907 | 23 |
| 103 | Ge 61 | −0.0092 0.0178 −0.0000 | 6.65 | 36.743 | 18 |
| 104 | Ge 61 | −0.0138 −0.0145 0.0000 | 8.02 | 36.925 | 17 |
| 105 | Ge 61 | −0.0003 −0.0014 −0.0199 | 7.14 | 34.741 | 19 |
| 106 | Sb 65 | −0.0092 0.0178 −0.0000 | 9.70 | 48.741 | 17 |
| 107 | Sb 65 | −0.0138 −0.0145 0.0000 | 10.17 | 49.222 | 16 |
| 108 | Sb 65 | −0.0003 −0.0014 −0.0199 | 9.99 | 50.135 | 20 |
| 109 | Bi 69 | −0.0092 0.0178 −0.0000 | 3.57 | 17.560 | 29 |
| 110 | Bi 69 | −0.0138 −0.0145 0.0000 | 2.14 | 11.211 | 14 |
| 111 | Bi 69 | −0.0003 −0.0014 −0.0199 | 2.72 | 13.394 | 48 |
| 112 | Bi 73 | −0.0092 0.0178 −0.0000 | 3.02 | 14.505 | 18 |
| 113 | Bi 73 | −0.0138 −0.0145 0.0000 | 1.99 | 9.910 | 17 |
| 114 | Bi 73 | −0.0003 −0.0014 −0.0199 | 2.79 | 13.758 | 14 |

## The run that the report quotes

```
DAV:  12    -0.984694832434E+03   -0.55783E-04   -0.21514E-04 12336   0.111E-01    0.171E-01
DAV:  13    -0.984694868277E+03   -0.35844E-04   -0.10166E-04 11688   0.102E-01    0.986E-02
DAV:  14    -0.984694869773E+03   -0.14953E-05   -0.56177E-05  8592   0.537E-02    0.728E-02
DAV:  15    -0.984694878240E+03   -0.84675E-05   -0.19166E-05  6360   0.604E-02    0.226E-02
DAV:  16    -0.984694893522E+03   -0.15282E-04   -0.40609E-05 10248   0.369E-02    0.381E-02
DAV:  17    -0.984694890790E+03    0.27318E-05   -0.91396E-06  6064   0.214E-02    0.279E-02
DAV:  18    -0.984694890812E+03   -0.21158E-07   -0.16390E-06  4544   0.160E-02
   1 F= -.98469489E+03 E0= -.98469489E+03  d E =-.350368E-32
```

```
  FREE ENERGIE OF THE ION-ELECTRON SYSTEM (eV)
  ---------------------------------------------------
  free  energy   TOTEN  =      -984.69489081 eV

  energy  without entropy=     -984.69489081  energy(sigma->0) =     -984.69489081
 POSITION                                       TOTAL-FORCE (eV/Angst)
 -----------------------------------------------------------------------------------
      5.17311     -3.73892      8.74786        -0.008946      0.013358      0.004809
      6.89706      4.19976      8.73004        -0.000172      0.019058      0.010313
      6.22485      2.34112     10.64834         0.163654      0.000617      0.123178
      4.50090     -5.59757     10.66616         0.007692      0.000453      0.012550
      5.59714     -1.53559      0.72127        -0.007338      0.003525     -0.007769
      7.32109      6.40310      0.70345        -0.003409      0.001221     -0.005976
      7.35592     -3.40670      1.83211         0.003080     -0.004486     -0.003225
      9.07987      4.53199      1.81428         0.002381     -0.002058     -0.002481
      8.33444     -0.89405     11.28687         0.002610      0.006790     -0.000141
      2.51529     -0.88843     11.29345         0.005569      0.009627     -0.000958
      6.39944     -1.20553      8.74288        -0.005450     -0.001182     -0.002665
      8.12339      6.73316      8.72506        -0.006357      0.000502     -0.004345
      5.42255      2.01106      2.62673         0.002336     -0.002873     -0.003361
      3.69860     -5.92763      2.64455         0.008641      0.000362      0.001091
      6.31585     -3.02378     10.97480         0.010987     -0.015827      0.001939
      8.03980      4.91491     10.95698         0.001995     -0.012531      0.001162
      1.49783      0.36918      1.39064         0.004689      0.003282      0.002351
      7.31699      0.36356      1.38406        -0.003858     -0.000217      0.003115
      4.46606      4.21223      9.53750         0.002024     -0.017499      0.040915
      2.74211     -3.72646      9.55533        -0.002892      0.000929      0.004217
      5.50614      3.82931      0.39480        -0.014648     -0.009243      0.008870
      3.78219     -4.10938      0.41263         0.001856      0.003256      0.012547
     10.32415      0.43635      9.97896         0.000498      0.003809     -0.003995
      4.50500      0.44196      9.98555         0.001031     -0.000773      0.031965
      2.85846      2.20529      8.91644         0.150075      0.018195      0.109989
      8.67761      2.19967      8.90986        -0.001285      0.001843     -0.000665
      8.96353     -1.39976      2.45317         0.000130     -0.001929      0.002647
      3.14437     -1.39414      2.45975         0.003103      0.000188      0.002482
      3.48754      1.69958      0.08274        -0.155228      0.024550      0.348643
      9.30670      1.69396      0.07616        -0.008174     -0.005806      0.007249
      6.64888      4.54445      2.62174         0.005513     -0.012047     -0.006827
      4.92493     -3.39423      2.63957         0.007422     -0.014786     -0.008352
      6.06955      2.04004      5.09669        -0.011669      0.000486     -0.012041
      4.34560     -5.89865      5.11452        -0.012925     -0.000503     -0.008375
      5.75243     -1.23451      6.27291         0.005449     -0.003034     -0.003253
      7.47638      6.70417      6.25509         0.006628     -0.001187     -0.000707
      7.20300     -3.10202      7.22410        -0.003912     -0.003167     -0.001460
      8.92695      4.83667      7.20628         0.000535     -0.003815      0.000580
      8.22288     -1.40781      5.60269         0.000430     -0.001664      0.005369
      2.40372     -1.40219      5.60927        -0.000386     -0.002342      0.005803
      6.45166     -1.29574      3.27337        -0.005285     -0.002187     -0.003874
      8.17561      6.64294      3.25554        -0.003787     -0.001308     -0.003378
      5.37033      2.10127      8.09624        -0.104286      0.048665      0.292360
      3.64638     -5.83741      8.11406         0.004183      0.002578      0.002462
      6.03527     -3.70747      4.94292         0.001792      0.005004     -0.011576
      7.75922      4.23122      4.92510         0.002370      0.007571     -0.014615
      7.42874      0.48436      7.11590         0.004951     -0.009746     -0.006096
      1.60959      0.48997      7.12248        -0.003051     -0.007673     -0.005885
      4.61899      3.90755      4.14550         0.001945      0.009783     -0.005419
      2.89504     -4.03114      4.16333         0.002328      0.010228     -0.002723
      5.78671      4.51300      6.42669        -0.000665      0.008022     -0.005219
      4.06276     -3.42569      6.44451        -0.006817      0.005789     -0.000548
      4.39325      0.32117      4.25371        -0.000308      0.001379     -0.001981
     10.21240      0.31556      4.24712        -0.000155      0.002656      0.001197
      2.94211      2.17493      3.26411         0.008168      0.000218     -0.012164
      8.76127      2.16932      3.25753         0.007672      0.001257     -0.008161
      8.87987     -1.36941      8.10550        -0.006825     -0.001025      0.006404
      3.06072     -1.36379      8.11208        -0.009918     -0.003598      0.005369
      3.59911      2.21334      5.76692         0.002129      0.001136     -0.024343
      9.41826      2.20772      5.76034         0.009675     -0.001222     -0.017940
      4.48035      2.09160      4.19467        -0.002554      0.041797      0.042778
     10.29950      2.08598      4.18809        -0.003131      0.039506      0.018425
      7.34164     -1.28607      7.17494        -0.001175     -0.037084      0.000127
      1.52248     -1.28045      7.18152         0.007494     -0.034371      0.000970
      4.53413      2.32389      9.81069        -0.021094     -0.056002     -1.004302
     10.35296      2.31684      9.78416         0.011227      0.010477     -0.023429
      7.28818     -1.51693      1.57886        -0.001196     -0.014292      0.015413
      1.46902     -1.51131      1.58545        -0.018571     -0.024070      0.012633
      5.50524     -5.02726      1.42822        -0.045727      0.016939      0.023523
      7.22919      2.91142      1.41040         0.021333      0.008192      0.023116
      6.31675      5.83279      9.94139         0.008207      0.012043     -0.035884
      4.59280     -2.10589      9.95921         0.003873      0.006697     -0.027194
      5.68366     -4.88441      6.79018         0.030875     -0.018323      0.026183
      7.40761      3.05428      6.77236        -0.049509     -0.026765      0.033235
      6.13833      5.68994      4.57943         0.001285     -0.001265      0.022811
      4.41438     -2.24875      4.59725         0.002867      0.003911      0.022535
 -----------------------------------------------------------------------------------
    total drift:                               -0.001550     -0.001515      0.002606
```

## Frequencies at the wave vectors that the supercell holds, in THz

(0.500, 0.500, 0.000): 1.16 1.44 1.59 1.60 1.73 1.83 1.88 2.08 2.13 2.14 2.25 2.33 2.34 2.50 2.62 2.68 2.73 2.81 2.88 2.95 3.07 3.26 3.29 3.39 3.45 3.53 3.58 3.60 3.69 3.92 3.97 4.16 4.19 4.38 4.45 4.49 4.63 4.76 5.06 5.15 5.53 5.55 5.78 5.82 6.03 6.11 6.26 6.34 6.65 6.69 6.71 6.85 6.86 6.99 7.42 7.49 7.94 8.07 8.21 8.22 8.44 8.58 8.64 8.73 8.80 8.83 8.93 9.06 9.09 9.44 9.44 9.58 9.65 9.73 9.93 10.01 10.05 10.08 10.29 10.49 10.52 10.59 10.86 10.90 11.15 11.48 12.10 12.37 12.81 12.96 13.26 13.71 14.33 14.54 16.32 16.37 16.61 16.70 16.72 16.87 17.05 17.27 18.20 18.23 18.63 18.82 18.98 19.07 19.16 19.27 19.58 19.60 20.16 20.42

Further known sources of error: the phonons' missing dipole–dipole term.
